# HSE06 under pressure for F1-1: K3RbV8Ag3AuO24

Its self-consistent runs, the preliminary ones and those for corrections included. Energies and band edges depend on the cutoff and k-points, and different programs and functionals share no zero. A gap that is reported also takes in k-points off these meshes
| Program | Functional | Cutoff (eV) | Cell | Å³/atom | k-points | Energy (eV) | Band edges on its mesh (eV) | Pressure (GPa) | Largest force (eV/Å) |
| --- | --- | --- | --- | --- | --- | --- | --- | --- | --- |
| Our DFT code | r2scan+rvv10 | 500 | Rb1K3Ag3Au1V8O24 | 14.846 | 23 | −80862.48924 | 5.9782 7.9852 | −0.036 | 0.0016 |
| Our DFT code | r2scan+rvv10 | 500 | Rb1K3Ag3Au1V8O24 | 14.995 | 23 | −80862.47596 | 5.8161 7.8571 | −0.465 | 0.0019 |
| Our DFT code | r2scan+rvv10 | 500 | Rb1K3Ag3Au1V8O24 | 14.995 | 23 | −80862.46955 | 5.8594 7.8790 | −0.526 | 0.0008 |
| Our DFT code | r2scan+rvv10 | 500 | Rb1K3Ag3Au1V8O24 | 14.995 | 23 | −80862.47834 | 5.8193 7.8621 | −0.412 | 0.0025 |
| Our DFT code | r2scan+rvv10 | 500 | Rb1K3Ag3Au1V8O24 | 14.846 | 23 | −80862.48446 | 5.9642 7.9956 | −0.011 | 0.0022 |
| Our DFT code | r2scan+rvv10 | 500 | Rb1K3Ag3Au1V8O24 | 14.552 | 23 | −80862.45892 | 6.2820 8.2267 | 0.874 | 0.0019 |
| Our DFT code | r2scan+rvv10 | 500 | Rb1K3Ag3Au1V8O24 | 15.146 | 23 | −80862.45596 | 5.6754 7.7498 | −0.839 | 0.0016 |
| Our DFT code | hse06 | 500 | Rb1K3Ag3Au1V8O24 | 14.846 | 4 | −80741.02030 | 5.2867 8.4679 |  |  |
| Our DFT code | r2scan+rvv10 | 500 | Rb1K3Ag3Au1V8O24 | 14.552 | 7 | −80862.45912 | 6.2790 8.2267 |  |  |
| Our DFT code | r2scan+rvv10 | 500 | Rb1K3Ag3Au1V8O24 | 14.846 | 7 | −80862.48936 | 5.9762 7.9852 |  |  |
| Our DFT code | r2scan+rvv10 | 500 | Rb1K3Ag3Au1V8O24 | 15.146 | 7 | −80862.45580 | 5.6745 7.7498 |  |  |
| Our DFT code | hse06 | 500 | Rb1K3Ag3Au1V8O24 | 14.552 | 4 | −80740.77921 | 5.6028 8.7085 |  |  |
| Our DFT code | hse06 | 500 | Rb1K3Ag3Au1V8O24 | 14.846 | 4 | −80741.02876 | 5.2815 8.4699 |  |  |
| Our DFT code | hse06 | 500 | Rb1K3Ag3Au1V8O24 | 15.146 | 4 | −80741.21346 | 4.9619 8.2364 |  |  |
